# Phonons of S1 in DFT: Zn3Ag2As2O9

Calculated with VASP (r²SCAN+rVV10) and phonopy.

## The displacements

| Run | Atom | Displacement (Å) | Energy above the undisplaced cell (meV) | Restoring force over displacement (eV/Å²) | Electronic steps |
| --- | --- | --- | --- | --- | --- |
| 1 | O 1 | −0.0017 −0.0154 0.0126 | 2.32 | 10.903 | 11 |
| 2 | O 1 | −0.0148 0.0070 0.0115 | 1.42 | 6.809 | 14 |
| 3 | O 1 | −0.0043 −0.0163 −0.0107 | 3.58 | 17.894 | 13 |
| 4 | O 6 | −0.0017 −0.0154 0.0126 | 3.19 | 15.972 | 14 |
| 5 | O 6 | −0.0148 0.0070 0.0115 | 3.66 | 17.808 | 12 |
| 6 | O 6 | −0.0043 −0.0163 −0.0107 | 2.80 | 13.142 | 14 |
| 7 | O 11 | −0.0017 −0.0154 0.0126 | 1.89 | 11.092 | 13 |
| 8 | O 11 | −0.0148 0.0070 0.0115 | 2.45 | 12.167 | 11 |
| 9 | O 11 | −0.0043 −0.0163 −0.0107 | 3.51 | 18.102 | 13 |
| 10 | O 16 | −0.0017 −0.0154 0.0126 | 6.37 | 31.458 | 11 |
| 11 | O 16 | −0.0148 0.0070 0.0115 | 2.04 | 11.144 | 14 |
| 12 | O 16 | −0.0043 −0.0163 −0.0107 | 2.32 | 10.192 | 13 |
| 13 | O 21 | −0.0017 −0.0154 0.0126 | 2.00 | 9.274 | 13 |
| 14 | O 21 | −0.0148 0.0070 0.0115 | 4.87 | 24.140 | 13 |
| 15 | O 21 | −0.0043 −0.0163 −0.0107 | 4.13 | 21.777 | 13 |
| 16 | O 26 | −0.0017 −0.0154 0.0126 | 5.41 | 26.910 | 13 |
| 17 | O 26 | −0.0148 0.0070 0.0115 | 2.08 | 9.329 | 14 |
| 18 | O 26 | −0.0043 −0.0163 −0.0107 | 2.49 | 12.901 | 11 |
| 19 | O 31 | −0.0017 −0.0154 0.0126 | 1.62 | 8.620 | 14 |
| 20 | O 31 | −0.0148 0.0070 0.0115 | 5.93 | 28.973 | 14 |
| 21 | O 31 | −0.0043 −0.0163 −0.0107 | 1.25 | 7.062 | 14 |
| 22 | O 36 | −0.0017 −0.0154 0.0126 | 0.96 | 5.043 | 14 |
| 23 | O 36 | −0.0148 0.0070 0.0115 | 3.22 | 15.954 | 12 |
| 24 | O 36 | −0.0043 −0.0163 −0.0107 | 2.41 | 12.471 | 13 |
| 25 | O 41 | −0.0017 −0.0154 0.0126 | 2.21 | 10.685 | 11 |
| 26 | O 41 | −0.0148 0.0070 0.0115 | 1.55 | 7.648 | 14 |
| 27 | O 41 | −0.0043 −0.0163 −0.0107 | 4.35 | 20.835 | 13 |
| 28 | Zn 46 | −0.0017 −0.0154 0.0126 | 3.05 | 14.108 | 13 |
| 29 | Zn 46 | −0.0148 0.0070 0.0115 | 1.37 | 7.004 | 13 |
| 30 | Zn 46 | −0.0043 −0.0163 −0.0107 | 2.28 | 10.356 | 14 |
| 31 | Zn 51 | −0.0017 −0.0154 0.0126 | 1.62 | 7.125 | 11 |
| 32 | Zn 51 | −0.0148 0.0070 0.0115 | 2.37 | 10.949 | 11 |
| 33 | Zn 51 | −0.0043 −0.0163 −0.0107 | 1.45 | 6.923 | 14 |
| 34 | Zn 56 | −0.0017 −0.0154 0.0126 | 1.60 | 7.621 | 13 |
| 35 | Zn 56 | −0.0148 0.0070 0.0115 | 1.61 | 7.662 | 12 |
| 36 | Zn 56 | −0.0043 −0.0163 −0.0107 | 2.74 | 13.957 | 11 |
| 37 | As 61 | −0.0017 −0.0154 0.0126 | 8.33 | 40.642 | 14 |
| 38 | As 61 | −0.0148 0.0070 0.0115 | 8.74 | 43.249 | 13 |
| 39 | As 61 | −0.0043 −0.0163 −0.0107 | 9.61 | 47.435 | 13 |
| 40 | As 66 | −0.0017 −0.0154 0.0126 | 9.31 | 47.510 | 14 |
| 41 | As 66 | −0.0148 0.0070 0.0115 | 8.78 | 44.920 | 13 |
| 42 | As 66 | −0.0043 −0.0163 −0.0107 | 8.90 | 44.758 | 13 |
| 43 | Ag 71 | −0.0017 −0.0154 0.0126 | 0.64 | 2.291 | 13 |
| 44 | Ag 71 | −0.0148 0.0070 0.0115 | 0.61 | 3.761 | 11 |
| 45 | Ag 71 | −0.0043 −0.0163 −0.0107 | 1.07 | 3.771 | 14 |
| 46 | Ag 76 | −0.0017 −0.0154 0.0126 | 0.30 | 2.043 | 11 |
| 47 | Ag 76 | −0.0148 0.0070 0.0115 | 0.64 | 3.178 | 13 |
| 48 | Ag 76 | −0.0043 −0.0163 −0.0107 | 0.78 | 4.454 | 13 |
| 49 | O 1 | 0.0017 0.0154 −0.0126 | 2.26 | 11.632 | 13 |
| 50 | O 1 | 0.0148 −0.0070 −0.0115 | 1.37 | 6.818 | 12 |
| 51 | O 1 | 0.0043 0.0163 0.0107 | 3.57 | 17.458 | 13 |
| 52 | O 6 | 0.0017 0.0154 −0.0126 | 3.17 | 15.576 | 12 |
| 53 | O 6 | 0.0148 −0.0070 −0.0115 | 3.43 | 17.363 | 13 |
| 54 | O 6 | 0.0043 0.0163 0.0107 | 2.60 | 13.579 | 13 |
| 55 | O 11 | 0.0017 0.0154 −0.0126 | 2.56 | 10.918 | 12 |
| 56 | O 11 | 0.0148 −0.0070 −0.0115 | 2.47 | 12.129 | 11 |
| 57 | O 11 | 0.0043 0.0163 0.0107 | 3.56 | 16.983 | 14 |
| 58 | O 16 | 0.0017 0.0154 −0.0126 | 5.74 | 28.829 | 13 |
| 59 | O 16 | 0.0148 −0.0070 −0.0115 | 2.46 | 11.151 | 14 |
| 60 | O 16 | 0.0043 0.0163 0.0107 | 1.84 | 10.308 | 11 |
| 61 | O 21 | 0.0017 0.0154 −0.0126 | 1.74 | 9.186 | 12 |
| 62 | O 21 | 0.0148 −0.0070 −0.0115 | 4.47 | 22.370 | 14 |
| 63 | O 21 | 0.0043 0.0163 0.0107 | 4.73 | 22.329 | 11 |
| 64 | O 26 | 0.0017 0.0154 −0.0126 | 5.90 | 29.468 | 13 |
| 65 | O 26 | 0.0148 −0.0070 −0.0115 | 1.72 | 9.393 | 12 |
| 66 | O 26 | 0.0043 0.0163 0.0107 | 2.76 | 13.065 | 12 |
| 67 | O 31 | 0.0017 0.0154 −0.0126 | 1.89 | 8.637 | 13 |
| 68 | O 31 | 0.0148 −0.0070 −0.0115 | 6.19 | 31.410 | 14 |
| 69 | O 31 | 0.0043 0.0163 0.0107 | 1.65 | 7.172 | 13 |
| 70 | O 36 | 0.0017 0.0154 −0.0126 | 1.09 | 4.909 | 13 |
| 71 | O 36 | 0.0148 −0.0070 −0.0115 | 3.28 | 16.267 | 13 |
| 72 | O 36 | 0.0043 0.0163 0.0107 | 2.56 | 12.102 | 13 |
| 73 | O 41 | 0.0017 0.0154 −0.0126 | 2.14 | 10.779 | 14 |
| 74 | O 41 | 0.0148 −0.0070 −0.0115 | 1.55 | 7.563 | 13 |
| 75 | O 41 | 0.0043 0.0163 0.0107 | 3.84 | 19.868 | 13 |
| 76 | Zn 46 | 0.0017 0.0154 −0.0126 | 2.74 | 14.601 | 13 |
| 77 | Zn 46 | 0.0148 −0.0070 −0.0115 | 1.50 | 6.948 | 11 |
| 78 | Zn 46 | 0.0043 0.0163 0.0107 | 2.02 | 10.788 | 11 |
| 79 | Zn 51 | 0.0017 0.0154 −0.0126 | 1.55 | 7.997 | 13 |
| 80 | Zn 51 | 0.0148 −0.0070 −0.0115 | 2.08 | 10.863 | 14 |
| 81 | Zn 51 | 0.0043 0.0163 0.0107 | 1.56 | 7.761 | 13 |
| 82 | Zn 56 | 0.0017 0.0154 −0.0126 | 1.28 | 6.862 | 11 |
| 83 | Zn 56 | 0.0148 −0.0070 −0.0115 | 1.57 | 7.970 | 14 |
| 84 | Zn 56 | 0.0043 0.0163 0.0107 | 2.82 | 13.400 | 13 |
| 85 | As 61 | 0.0017 0.0154 −0.0126 | 8.58 | 43.456 | 14 |
| 86 | As 61 | 0.0148 −0.0070 −0.0115 | 8.87 | 44.469 | 13 |
| 87 | As 61 | 0.0043 0.0163 0.0107 | 9.47 | 47.524 | 13 |
| 88 | As 66 | 0.0017 0.0154 −0.0126 | 9.25 | 45.152 | 13 |
| 89 | As 66 | 0.0148 −0.0070 −0.0115 | 8.73 | 42.407 | 13 |
| 90 | As 66 | 0.0043 0.0163 0.0107 | 9.15 | 45.323 | 14 |
| 91 | Ag 71 | 0.0017 0.0154 −0.0126 | 0.31 | 2.175 | 11 |
| 92 | Ag 71 | 0.0148 −0.0070 −0.0115 | 0.96 | 3.825 | 13 |
| 93 | Ag 71 | 0.0043 0.0163 0.0107 | 0.50 | 3.779 | 12 |
| 94 | Ag 76 | 0.0017 0.0154 −0.0126 | 0.59 | 2.148 | 14 |
| 95 | Ag 76 | 0.0148 −0.0070 −0.0115 | 0.71 | 3.286 | 14 |
| 96 | Ag 76 | 0.0043 0.0163 0.0107 | 1.05 | 4.435 | 13 |

## The run that the report quotes

```
DAV:   7    -0.819653625801E+03    0.54254E-04   -0.94910E-04 11240   0.509E-01    0.212E-02
DAV:   8    -0.819653613853E+03    0.11948E-04   -0.23135E-04 11720   0.835E-02    0.142E-02
DAV:   9    -0.819653580977E+03    0.32876E-04   -0.63220E-05  8760   0.585E-02    0.536E-03
DAV:  10    -0.819653568283E+03    0.12695E-04   -0.19148E-05  7328   0.612E-02    0.288E-03
DAV:  11    -0.819653560370E+03    0.79128E-05   -0.16284E-06  5360   0.246E-02    0.131E-03
DAV:  12    -0.819653552684E+03    0.76859E-05   -0.69023E-07  5304   0.158E-02    0.414E-04
DAV:  13    -0.819653550427E+03    0.22572E-05   -0.15218E-06  5152   0.867E-03
   1 F= -.81965355E+03 E0= -.81965355E+03  d E =-.250657E-26
```

```
  FREE ENERGIE OF THE ION-ELECTRON SYSTEM (eV)
  ---------------------------------------------------
  free  energy   TOTEN  =      -819.65355043 eV

  energy  without entropy=     -819.65355043  energy(sigma->0) =     -819.65355043
 POSITION                                       TOTAL-FORCE (eV/Angst)
 -----------------------------------------------------------------------------------
     -8.98325     -5.85784      4.38610        -0.009207      0.003167      0.000624
     -3.33955     -5.84966      4.41404         0.003305      0.004979      0.008250
     -1.74405     -3.93479     -1.82419         0.006463      0.003772     -0.006050
     -4.11471     -0.14286      4.39356         0.009957      0.009341      0.003925
     -8.20809    -11.56463      4.40658        -0.003990     -0.000343     -0.004859
     -6.28643     -4.19590      0.86072        -0.004566      0.008414      0.011306
     -8.65709     -0.40398      7.07848         0.015380      0.002710      0.007935
     -7.88193     -6.11077      7.09895         0.010091      0.002238      0.005745
     -4.73611    -15.60948      0.90168         0.008170      0.001996      0.013331
     -5.51127     -9.90269      0.88120         0.014866      0.011499     -0.014096
     -3.35402    -12.11646      1.52957         0.003666     -0.010237      0.006083
     -4.90433     -0.70288      1.48862         0.004343     -0.009496      0.012426
     -4.12917     -6.40967      1.50910        -0.083710     -0.138200     -0.315701
     -6.49983     -2.61775      7.72685         0.005289     -0.012049      0.008656
     -9.77288     -6.41785      1.48115         0.006523     -0.012044      0.010662
     -3.39225    -11.11184     -0.98308        -0.000867      0.020111      0.006931
     -5.76290     -7.31992      5.23468        -0.001369      0.009591      0.008843
     -4.16740     -5.40505     -1.00356        -0.049069     -0.161469      0.055556
     -6.53806     -1.61313      5.21420         0.002522      0.010389      0.007482
     -8.13356     -3.52799     11.45243         0.001518      0.007089      0.008077
     -3.74731     -8.12715     -0.63158         0.150053     -0.318638     -0.166666
     -6.11797     -4.33523      5.58618        -0.001750      0.000431     -0.012517
     -5.34281    -10.04202      5.60666        -0.004478      0.006394     -0.014256
     -6.89312      1.37156      5.56570         0.003294      0.000325     -0.013722
     -2.97215    -13.83394     -0.61110        -0.002734      0.002950     -0.013545
     -6.25428     -5.68308      3.18522        -0.009304     -0.002112      0.001189
     -8.62494     -1.89116      9.40298         0.007308     -0.003898     -0.002185
     -7.02944      0.02371      3.16475         0.006055     -0.004834     -0.004571
     -3.88362     -9.47500     -3.03253         0.001314     -0.001109      0.005323
     -5.47912    -11.38987      3.20570        -0.000531      0.003030     -0.017788
     -7.68375     -3.28904      2.98973        -0.006921     -0.002255      0.000219
     -2.04005     -3.28086      3.01768         0.002324     -0.002405     -0.001350
     -9.27925     -5.20391      9.22797         0.003356     -0.006968     -0.007271
     -6.13343    -14.70262      3.03069        -0.002300     -0.010535      0.009373
     -6.90859     -8.99583      3.01021        -0.001621     -0.004918     -0.011456
     -8.64296     -3.20278      5.92212        -0.004649     -0.005687      0.003510
     -5.49715    -12.70150     -0.27516        -0.002743      0.000630      0.007957
     -1.40376     -1.27973     -0.28817         0.000009     -0.001147      0.007361
     -6.27231     -6.99470     -0.29563        -0.174156     -0.071767     -0.056835
     -7.86781     -8.90957      5.94260        -0.006948     -0.001303      0.005611
     -2.58283     -6.95518     -3.11861         0.000747     -0.007857      0.004644
     -4.95349     -3.16325      3.09915         0.004474      0.008498      0.004513
     -4.17833     -8.87004      3.11962         0.001458     -0.012377     -0.001611
     -6.54899     -5.07812      9.33738         0.009871      0.002941      0.003290
     -9.82203     -8.87823      3.09168         0.006670      0.007291      0.002253
     -9.17896     -3.98391      4.15383         0.010047      0.012087     -0.006664
     -3.53525     -3.97573      4.18177        -0.006449      0.002398     -0.006409
     -2.76009     -9.68252      4.20225        -0.008592      0.005305      0.000303
     -6.80830     -7.77583     -2.06392        -0.035500     -0.000702     -0.026674
     -8.40380     -9.69070      4.17431        -0.004656      0.005881      0.001342
     -7.23602     -5.98599      5.11329         0.008338      0.000257     -0.008949
     -1.59231     -5.97781      5.14124        -0.001076      0.000327     -0.012315
     -8.01118     -0.27920      5.09282        -0.004185     -0.000704     -0.005800
     -4.86536     -9.77792     -1.10446        -0.007837     -0.053006     -0.023106
     -6.46086    -11.69278      5.13377         0.023084     -0.022888      0.008680
     -3.83648    -12.61341      3.48769        -0.013752      0.000458      0.016363
     -5.38680     -1.19983      3.44674        -0.006675     -0.008225     -0.011170
     -4.61164     -6.90662      3.46721         0.005180      0.006209     -0.041830
     -6.98230     -3.11469      9.68497        -0.004454      0.003142     -0.006128
    -10.25534     -6.91480      3.43927         0.000774     -0.006795     -0.008815
     -4.60152     -6.79513     -0.08219         0.201748      0.773672      0.521361
     -6.96788     -2.98686      6.14627         0.003412      0.002758      0.000118
     -6.19273     -8.69366      6.16675         0.008945     -0.001697     -0.002444
     -7.74304      2.71993      6.12579        -0.002800      0.005373     -0.001404
     -3.82207    -12.48558     -0.05101         0.003658     -0.005496      0.005443
     -6.27189     -4.11371      2.52764         0.001871     -0.018555     -0.014292
     -0.62819     -4.10553      2.55558        -0.015083     -0.010134     -0.002030
     -7.86739     -6.02857      8.76587        -0.013911     -0.007025      0.003672
     -3.90123     -7.90563     -3.69012         0.001726     -0.005372     -0.023412
     -5.49673     -9.82050      2.54811         0.000425     -0.004343      0.031561
     -9.15115     -8.98114      7.93827         0.000343      0.013105      0.005351
     -2.68710     -1.35131      1.70750        -0.002540      0.010348      0.002154
     -1.91194     -7.05810      1.72797        -0.029110      0.024649      0.002739
     -6.78049    -12.77307      1.72051        -0.001216      0.017186      0.005220
     -7.55565     -7.06628      1.70003        -0.002654      0.017771      0.018160
     -9.39007    -11.49154      6.65428        -0.000215     -0.007526      0.001988
     -2.92603     -3.86170      0.42351        -0.020693     -0.030990     -0.000486
     -2.15087     -9.56849      0.44398         0.009588     -0.023472      0.010290
     -4.52153     -5.77656      6.66174        -0.005266     -0.009176     -0.002840
     -7.79457     -9.57667      0.41604        -0.010592     -0.010958      0.003425
 -----------------------------------------------------------------------------------
    total drift:                               -0.022183      0.018743     -0.022715
```

## Frequencies at the wave vectors that the supercell holds, in THz

(0.200, −0.400, −0.400): 1.04 1.49 1.65 1.83 2.08 2.62 2.66 2.91 3.06 3.29 3.57 3.71 4.06 4.19 4.60 4.81 5.02 5.27 5.59 5.89 6.15 6.70 6.91 7.62 7.83 8.45 9.02 9.15 9.84 10.77 11.33 11.73 12.06 12.26 13.15 13.54 14.44 15.47 16.35 19.22 21.83 22.27 22.91 23.55 23.95 24.15 24.68 25.90

(−0.400, −0.200, −0.200): 1.13 1.31 1.58 1.76 2.11 2.34 2.69 2.86 3.13 3.30 3.42 3.71 4.03 4.20 4.54 4.76 5.21 5.50 5.83 5.91 6.09 6.71 6.99 7.45 7.96 8.40 8.92 9.15 9.67 10.78 11.07 11.44 12.07 12.65 13.10 13.86 14.51 15.28 16.25 19.45 21.91 22.42 23.09 23.39 23.82 24.31 24.57 25.72

Further known sources of error: the form of the fit or interpolation.
